# Thermal expansion and heat capacity: VCo5F20, polymorph S10

The nominal charges in VCo5F20 are V +5, Co +3 and F -1.

Thermal expansion and heat capacity of polymorph S10, from harmonic phonons in the learned potential
| At 300 K | Value | Error bar | The bar covers |
| --- | --- | --- | --- |
| Volume expansion, first order (10⁻⁶/K) | 91.6 | ±15.6 | supercell, mesh and strain; the two theories |
| Volume expansion, quasi-harmonic over volume (10⁻⁶/K) | 76.3 | ±19.0 | the two theories; the fit's range |
| Grüneisen parameter, αBV/Cv | 0.63 | ±0.11 | supercell, mesh and strain; the two theories |
| Cp (J/(K mol of atoms)) | 20.81 | ±0.15 | supercell, mesh and strain; the expansion's bar |
| Vibrational entropy (J/(K mol of atoms)) | 23.50 | ±0.06 | supercell, mesh and strain |
| Static bulk modulus (GPa) | 17.5 | ±0.1 | supercell, mesh and strain |
| Bulk modulus, quasi-harmonic over volume (GPa) | 14.3 | ±1.1 | the fit's range |
| Cp (J/(g K)) | 0.746 | ±0.005 | supercell, mesh and strain; the expansion's bar |
| Debye temperature of the hot limit, from the mean square frequency (K) | 665 | not calculated | nothing |

Linear expansion of S10 at 300 K, to first order (10⁻⁶/K)
| Run | Along a | Along b | Along c | Least principal value | Middle | Greatest |
| --- | --- | --- | --- | --- | --- | --- |
| Main | 33.5 | 21.9 | 44.7 | 11.9 | 23.1 | 56.6 |
| Repeated with other settings | 31.9 | 23.6 | 48.0 | 11.0 | 24.2 | 59.4 |

Against temperature
| T (K) | Volume expansion, first order (10⁻⁶/K) | Volume expansion, quasi-harmonic over volume (10⁻⁶/K) | Cp, first order (J/(g K)) | Bulk modulus, quasi-harmonic over volume (GPa) |
| --- | --- | --- | --- | --- |
| 100 | 63.1 | 58.9 | 0.351 | 15.8 |
| 200 | 84.1 | 75.0 | 0.617 | 14.9 |
| 300 | 91.6 | 76.3 | 0.746 | 14.3 |
| 400 | 94.9 | 71.7 | 0.813 | 13.9 |

Sources of the error bar on the first-order volume expansion of S10, added in quadrature
| Source | Arithmetic | Change (10⁻⁶/K) |
| --- | --- | --- |
| supercell, mesh and strain | 94.57 − 91.57 | 3.00 |
| the two theories | 76.29 − 91.57 | −15.28 |

Limits and warnings
No bar covers anharmonicity beyond the quasi-harmonic level or the functional's error.
With the force constants interpolated between the supercell's own wave vectors, S10 has imaginary modes down to 0.19i THz, which are left out of any sum that meets them. At q = (−1/9, −1/18, −1/9) in the conventional cell's reciprocal axes, interpolation gives 0.19i THz, and a supercell that holds that wave vector gives 0.33 THz. So that mode is an artefact of the interpolation.
The potential has no spins, so magnetic order, its heat capacity and its coupling to the lattice are left out.
In S10 49% of the rms force at 600 K isn't harmonic, so its values at that temperature and above are rough.
No separate long-range electric term is added to the phonons, so the splitting of longitudinal from transverse optical modes is missing at Γ and rough near it.
Values above room temperature assume that the phase survives.

Wall time and hardware
The relaxation and the phonons at rest, under strain and at each volume, with their tests, in the learned potential, for S10 (52 atoms in the cell): 25 s on one H100 and 20 CPU cores, both shared with up to five other calculations.


The route over volume fits a parabola to the phonons' free energy and entropy. On the same volumes, other polynomials give:
| T (K) | Fit | Volume expansion (10⁻⁶/K) | Bulk modulus (GPa) |
| --- | --- | --- | --- |
| 300 | Parabola, as above | 76.3 | 14.3 |
| 300 | Cubic | 60.4 | 17.9 |
| 300 | Quartic | 60.6 | 17.6 |
| 400 | Parabola, as above | 71.7 | 13.9 |
| 400 | Cubic | 46.6 | 20.4 |
| 400 | Quartic | 48.6 | 19.5 |
So these quasi-harmonic values hang on the fit's order, which no bar covers. The higher orders also follow the noise more, so they
  don't replace the parabola's.